# Charges and bonding: Yb4Pb3Se3N12, polymorph S26

The nominal charges in Yb4Pb3Se3N12 are Yb +3, Pb +4, Se +4 and N -3.

Charges and bonding of Yb4Pb3Se3N12 in polymorph S26
Structure: S26 (P1), 22 atoms
Spins: collinear, with opposed sublattices, the lowest order found in this cell; U − J: Yb 5.5 eV, as calculated in VASP for this composition, chosen within the range tried to match HSE06's moment
No gap as relaxed, with no U and the relaxation's own spin order: S26 (P1)
Method: Bader basins of the density in r²SCAN+U with rVV10, by critic2

Bader charges (e) and basin volumes (Å³), as each element's mean (± is the change with lighter settings and to HSE06, and at least 0.01)
Yb: +1.92 ± 0.02, nominal charge +3, volume 13.8, sites from +1.90 to +1.93
Pb: +0.92 ± 0.04, nominal charge +4, volume 27.7, sites from +0.91 to +0.94
Se: -1.09 ± 0.02, nominal charge +4, volume 33.1, sites from -1.15 to -1.04
N: -0.60 ± 0.01, nominal charge -3, volume 19.9, sites from -1.80 to +0.08
Nominal charges are assumed with the formula, for every polymorph alike, and need not be this structure's oxidation states

Hirshfeld charges (e), as each element's mean
Yb +0.51, Pb +0.33, Se -0.27, N -0.19

Least density on the line between neighbours (e/Å³), as a mean, with their mean distance and the ELF there
N–N: 4.82 at 1.10 Å, ELF 0.87
Yb–N: 0.45 at 2.32 Å, ELF 0.18
Pb–N: 0.44 at 2.39 Å, ELF 0.28
Pb–Se: 0.21 at 3.06 Å, ELF 0.25
Yb–Se: 0.20 at 2.98 Å, ELF 0.14
Yb–Yb: 0.13 at 3.26 Å, ELF 0.08
Yb–Pb: 0.06 at 3.84 Å, ELF 0.06

Range of the smooth density's electrostatic energy at the nuclei, among each element's sites (eV; not core levels: no exchange, correlation or one-centre terms)
Yb 1.42, Pb 0.78, Se 1.08, N 5.88

Moments of 0.1 μB or more, in spheres (radii Yb 1.02 Å; the spin outside is missed, so projected moments can be larger)
Yb +0.98, -0.99, -0.98, +0.98

Wall time and hardware
r²SCAN+rVV10+U, self-consistent (for the charges; the 4 passes that it took to settle the electrons), in VASP at 600 eV, 22 atoms of S26 (P1), 64 k-points, 150 bands: 23277 s on 60 CPU cores (AMD EPYC)
r²SCAN+rVV10+U, ELF of converged orbitals (for the charges), in VASP at 600 eV, 22 atoms of S26 (P1), 64 k-points, 150 bands: 34 s on 60 CPU cores (AMD EPYC)
r²SCAN+U, self-consistent (for the charges' error bars; the 4 passes that it took to settle the electrons), in VASP at 500 eV, 22 atoms of S26 (P1), 4 k-points, 144 bands: 8707 s on 16 CPU cores (AMD EPYC)
HSE06, self-consistent from converged r²SCAN+U orbitals (for the charges' error bars), in VASP at 500 eV, 22 atoms of S26 (P1), 4 k-points, 132 bands: 2176 s on 16 CPU cores (AMD EPYC)
Bader basins in critic2, 22 atoms of S26 (P1), grid 60×72×384: 3.2 s with 16 CPU threads (AMD EPYC)
Hirshfeld charges in critic2, 22 atoms of S26 (P1), grid 60×72×384: 5.4 s with 16 CPU threads (AMD EPYC)
